# More states and competing phases in DFT: Cs3ReS3F

DFT here is VASP in r²SCAN+rVV10.

Cs2ReS4, as DFT relaxed it:
Pnma; a 10.009, b 7.142, c 12.615, α 90.0, β 90.0, γ 90.0
Cs 4c 0.844 0.750 0.101
Cs 4c 0.464 0.250 0.169
Re 4c 0.254 0.750 0.081
S 4c 0.791 0.250 0.088
S 4c 0.469 0.750 0.107
S 8d 0.164 0.505 0.153
Cs has 9 or 10 S at 3.42–3.99 Å; Re has 4 S at 2.17–2.18 Å.

The relaxation of Cs2ReS4 on the coarser k-mesh, printed by the script:
step   energy/eV  volume/Å³  force/(eV/Å)  pressure/GPa  cycles
   1  -578.53388     951.11        0.2213        -0.434      30
   2  -578.61274    932.213        0.2322        -0.146       5
   3  -578.70895    907.133        0.0396        -0.009      18
   4  -578.70979    899.665        0.0214         0.117      16
   5  -578.71177    901.765        0.0061         0.043      16

VASP's OSZICAR for Cs2ReS4, on the final 5×4×3 k-mesh:
       N       E                     dE             d eps       ncg     rms          rms(c)
DAV:   1     0.276324666443E+04    0.27632E+04   -0.99736E+04 11224   0.153E+03
DAV:   2    -0.191190879784E+03   -0.29544E+04   -0.28401E+04 16168   0.424E+02
DAV:   3    -0.659794362487E+03   -0.46860E+03   -0.46490E+03 16092   0.205E+02
DAV:   4    -0.671972308743E+03   -0.12178E+02   -0.11972E+02 13480   0.336E+01
DAV:   5    -0.672625850424E+03   -0.65354E+00   -0.65178E+00 16672   0.861E+00
DAV:   6    -0.672635417216E+03   -0.95668E-02   -0.95424E-02 13720   0.804E-01    0.126E+02
DAV:   7    -0.579276874640E+03    0.93359E+02   -0.27854E+01 12048   0.140E+01    0.737E+01
DAV:   8    -0.578792674609E+03    0.48420E+00   -0.14654E+01 14544   0.885E+00    0.444E+01
DAV:   9    -0.578591501279E+03    0.20117E+00   -0.23546E+00 12536   0.401E+00    0.290E+01
DAV:  10    -0.578705662600E+03   -0.11416E+00   -0.22247E+00 13056   0.341E+00    0.212E+01
DAV:  11    -0.578764259440E+03   -0.58597E-01   -0.25910E-01 15088   0.149E+00    0.186E+01
DAV:  12    -0.578745465046E+03    0.18794E-01   -0.18310E-01 11992   0.117E+00    0.109E+01
DAV:  13    -0.578666749229E+03    0.78716E-01   -0.47383E-01 12120   0.149E+00    0.130E+01
DAV:  14    -0.578673893455E+03   -0.71442E-02   -0.10767E-01 14560   0.831E-01    0.140E+01
DAV:  15    -0.578675360836E+03   -0.14674E-02   -0.64266E-03 12248   0.232E-01    0.133E+01
DAV:  16    -0.578676877398E+03   -0.15166E-02   -0.17004E-03 12776   0.121E-01    0.137E+01
DAV:  17    -0.578678200805E+03   -0.13234E-02   -0.17055E-03 12648   0.115E-01    0.139E+01
DAV:  18    -0.578677913915E+03    0.28689E-03   -0.22443E-04 13168   0.440E-02    0.141E+01
DAV:  19    -0.578677800523E+03    0.11339E-03   -0.50315E-05 11344   0.216E-02    0.142E+01
DAV:  20    -0.578677554415E+03    0.24611E-03   -0.25745E-05  8392   0.191E-02    0.144E+01
DAV:  21    -0.578677643305E+03   -0.88890E-04   -0.96595E-06  6872   0.126E-02    0.142E+01
DAV:  22    -0.578677828796E+03   -0.18549E-03   -0.22790E-05  8160   0.157E-02    0.139E+01
DAV:  23    -0.578679199177E+03   -0.13704E-02   -0.93555E-04 11184   0.898E-02    0.119E+01
DAV:  24    -0.578681406066E+03   -0.22069E-02   -0.24235E-03 11740   0.137E-01    0.892E+00
DAV:  25    -0.578682927915E+03   -0.15218E-02   -0.23145E-03 12600   0.128E-01    0.621E+00
DAV:  26    -0.578683741710E+03   -0.81380E-03   -0.20544E-03 11712   0.121E-01    0.384E+00
DAV:  27    -0.578684063850E+03   -0.32214E-03   -0.12925E-03 12592   0.977E-02    0.195E+00
DAV:  28    -0.578684140519E+03   -0.76668E-04   -0.46286E-04 12776   0.605E-02    0.850E-01
DAV:  29    -0.578684151689E+03   -0.11171E-04   -0.79102E-05 12184   0.269E-02    0.315E-01
DAV:  30    -0.578684154047E+03   -0.23576E-05   -0.60781E-06  7040   0.853E-03
   1 F= -.57868415E+03 E0= -.57864909E+03  d E =-.701219E-01  mag=     4.0011

Cs2S3, as DFT relaxed it:
Cmc21; a 7.627, b 11.002, c 7.959, α 90.0, β 90.0, γ 90.0
Cs 4a 0.500 0.398 0.966
Cs 4a 0.500 0.930 0.692
S 8b 0.220 0.166 0.852
S 4a 0.500 0.707 0.997
Cs has 7 or 8 S at 3.40–3.90 Å; S–S contacts of 2.09 Å.

The relaxation of Cs2S3 on the coarser k-mesh, printed by the script:
step   energy/eV  volume/Å³  force/(eV/Å)  pressure/GPa  cycles
   1  -162.11033    348.757        0.0654        -0.511      10
   2  -162.13066    341.822        0.0694        -0.245      10
   3  -162.14105    332.914         0.015         0.094      10
   4  -162.14162    333.964        0.0035         0.035      11

VASP's OSZICAR for Cs2S3, on the final 4×4×3 k-mesh:
       N       E                     dE             d eps       ncg     rms          rms(c)
DAV:   1    -0.162158049249E+03   -0.16216E+03   -0.23492E+00  1524   0.708E+00    0.318E+00
DAV:   2    -0.162143640210E+03    0.14409E-01   -0.89804E-02  1900   0.177E+00    0.213E+00
DAV:   3    -0.162143953650E+03   -0.31344E-03   -0.62154E-02  1620   0.953E-01    0.332E-01
DAV:   4    -0.162141354135E+03    0.25995E-02   -0.13437E-02  1628   0.530E-01    0.295E-01
DAV:   5    -0.162141591317E+03   -0.23718E-03   -0.30334E-03  1896   0.174E-01    0.192E-01
DAV:   6    -0.162141563142E+03    0.28175E-04   -0.52099E-04  1864   0.106E-01    0.132E-01
DAV:   7    -0.162141543863E+03    0.19279E-04   -0.11287E-04  1612   0.491E-02    0.580E-02
DAV:   8    -0.162141533151E+03    0.10712E-04   -0.16214E-05  1976   0.165E-02    0.113E-02
DAV:   9    -0.162141532904E+03    0.24661E-06   -0.54526E-06  1208   0.779E-03
   1 F= -.16214153E+03 E0= -.16214153E+03  d E =-.878635E-13

Cs6SF4, as DFT relaxed it:
Cmcm; a 4.458, b 13.717, c 21.605, α 90.0, β 90.0, γ 90.0
Cs 4b 0.500 0.000 0.500
Cs 8f 0.000 0.042 0.844
Cs 8f 0.500 0.268 0.916
Cs 4c 0.000 0.335 0.750
S 4c 0.500 0.158 0.750
F 8f 0.500 0.363 0.037
F 8f 0.000 0.401 0.621
Cs has 4 to 6 S/F at 2.88–3.88 Å.

The relaxation of Cs6SF4 on the coarser k-mesh, printed by the script:
step   energy/eV  volume/Å³  force/(eV/Å)  pressure/GPa  cycles
   1   -406.7918    679.238        0.0315        -0.614      12
   2  -406.82345    665.743        0.0347        -0.185      13
   3  -406.83896    660.569        0.0185         0.012      10

VASP's OSZICAR for Cs6SF4, on the final 6×4×1 k-mesh:
       N       E                     dE             d eps       ncg     rms          rms(c)
DAV:   1    -0.412001251037E+03   -0.41200E+03   -0.62277E+01  4536   0.385E+01    0.170E+01
DAV:   2    -0.406698614724E+03    0.53026E+01   -0.25098E+01  3912   0.356E+01    0.791E+00
DAV:   3    -0.406872411411E+03   -0.17380E+00   -0.36564E+00  4864   0.639E+00    0.406E+00
DAV:   4    -0.406846776801E+03    0.25635E-01   -0.23751E-01  4480   0.277E+00    0.260E+00
DAV:   5    -0.406843429226E+03    0.33476E-02   -0.56048E-02  3848   0.100E+00    0.136E+00
DAV:   6    -0.406841504102E+03    0.19251E-02   -0.11341E-02  4120   0.569E-01    0.120E-01
DAV:   7    -0.406841660674E+03   -0.15657E-03   -0.15743E-03  4632   0.179E-01    0.124E-01
DAV:   8    -0.406841581954E+03    0.78720E-04   -0.44628E-04  4696   0.113E-01    0.497E-02
DAV:   9    -0.406841586868E+03   -0.49138E-05   -0.15970E-04  4136   0.583E-02    0.445E-02
DAV:  10    -0.406841580464E+03    0.64042E-05   -0.11514E-04  4480   0.536E-02    0.180E-02
DAV:  11    -0.406841578663E+03    0.18007E-05   -0.78739E-06  2544   0.146E-02
   1 F= -.40684158E+03 E0= -.40684158E+03  d E =-.108768E-18

Cs5S2F, as DFT relaxed it:
C2/c; a 18.005, b 8.183, c 7.983, α 90.0, β 92.9, γ 90.0
Cs 8f 0.591 0.147 0.460
Cs 4e 0.000 0.030 0.250
Cs 8f 0.728 0.546 0.295
S 8f 0.606 0.745 0.538
F 4c 0.750 0.750 0.000
Cs has 4 or 5 S/F at 2.93–3.77 Å.

The relaxation of Cs5S2F on the coarser k-mesh, printed by the script:
step   energy/eV  volume/Å³  force/(eV/Å)  pressure/GPa  cycles
   1  -326.14177    611.125        0.0602        -0.487      11
   2  -326.17132    598.972        0.0608         -0.15      13
   3   -326.1935    592.271        0.0208         0.004      12
   4  -326.20148     587.87        0.0183         0.052      12
   5  -326.20254    587.357        0.0079         0.025      12

VASP's OSZICAR for Cs5S2F, on the final 3×3×3 k-mesh:
       N       E                     dE             d eps       ncg     rms          rms(c)
DAV:   1    -0.326239866217E+03   -0.32624E+03   -0.40598E+00  1992   0.838E+00    0.589E+00
DAV:   2    -0.326217729024E+03    0.22137E-01   -0.28602E-01  2696   0.306E+00    0.352E+00
DAV:   3    -0.326208439498E+03    0.92895E-02   -0.97788E-02  2352   0.104E+00    0.146E+00
DAV:   4    -0.326210193511E+03   -0.17540E-02   -0.38325E-02  2432   0.872E-01    0.957E-01
DAV:   5    -0.326208603182E+03    0.15903E-02   -0.45922E-03  2536   0.356E-01    0.274E-01
DAV:   6    -0.326208285860E+03    0.31732E-03   -0.26759E-03  2600   0.167E-01    0.118E-01
DAV:   7    -0.326208340732E+03   -0.54873E-04   -0.31423E-04  2480   0.805E-02    0.423E-02
DAV:   8    -0.326208330774E+03    0.99586E-05   -0.13760E-05  2016   0.209E-02    0.273E-02
DAV:   9    -0.326208332408E+03   -0.16342E-05   -0.12320E-05  1792   0.187E-02
   1 F= -.32620833E+03 E0= -.32620833E+03  d E =-.887847E-12

Cs5S3, as DFT relaxed it:
I4/m; a 13.396, b 13.396, c 6.617, α 90.0, β 90.0, γ 90.0
Cs 8h 0.728 0.591 0.000
Cs 8h 0.916 0.793 0.000
Cs 4d 0.000 0.500 0.750
S 4e 0.000 0.000 0.339
S 8h 0.159 0.346 0.500
Cs has 4 or 6 S at 3.39–3.93 Å; S–S contacts of 2.13 Å.

The relaxation of Cs5S3 on the coarser k-mesh, printed by the script:
step   energy/eV  volume/Å³  force/(eV/Å)  pressure/GPa  cycles
   1  -329.15957    612.943        0.0682        -0.585      10
   2  -329.18933    600.766        0.0765        -0.229      13
   3  -329.19704    593.783        0.0067         0.044      12

VASP's OSZICAR for Cs5S3, on the final 4×3×3 k-mesh:
       N       E                     dE             d eps       ncg     rms          rms(c)
DAV:   1    -0.329219158969E+03   -0.32922E+03   -0.41146E+00  2924   0.755E+00    0.556E+00
DAV:   2    -0.329206414357E+03    0.12745E-01   -0.13068E-01  4328   0.181E+00    0.343E+00
DAV:   3    -0.329199726917E+03    0.66874E-02   -0.10514E-01  3216   0.882E-01    0.128E+00
DAV:   4    -0.329197914101E+03    0.18128E-02   -0.19828E-02  3316   0.492E-01    0.690E-01
DAV:   5    -0.329199128725E+03   -0.12146E-02   -0.11425E-02  3388   0.238E-01    0.287E-01
DAV:   6    -0.329198171942E+03    0.95678E-03   -0.34645E-03  3360   0.147E-01    0.887E-02
DAV:   7    -0.329198158864E+03    0.13078E-04   -0.83492E-04  3680   0.627E-02    0.417E-02
DAV:   8    -0.329198155109E+03    0.37544E-05   -0.28801E-05  2960   0.173E-02
   1 F= -.32919816E+03 E0= -.32919816E+03  d E =-.318668E-12

Cs2Re6S11, as DFT relaxed it:
R-3c; a 9.465, b 9.465, c 32.222, α 90.0, β 90.0, γ 120.0
Cs 12c 0.667 0.333 0.024
Re 36f 0.511 0.171 0.867
S 12c 0.000 0.000 0.909
S 18e 0.667 0.031 0.083
S 36f 0.983 0.699 0.970
Cs has 10 S at 3.23–3.69 Å; Re has 5 S at 2.37–2.43 Å; Re–Re contacts of 2.62–2.65 Å.

The relaxation of Cs2Re6S11 on the coarser k-mesh, printed by the script:
step   energy/eV  volume/Å³  force/(eV/Å)  pressure/GPa  cycles
   1  -953.63099    874.342        0.4616        -1.439      23
   2  -953.76695    856.958        0.4832        -0.792      17
   3  -953.91481    838.586         0.168        -0.025      16
   4  -953.92489    833.333        0.0085         0.122      12

VASP's OSZICAR for Cs2Re6S11, on the final 4×4×3 k-mesh:
       N       E                     dE             d eps       ncg     rms          rms(c)
DAV:   1     0.360279430635E+04    0.36028E+04   -0.18962E+05 16456   0.163E+03
DAV:   2    -0.614393249496E+03   -0.42172E+04   -0.40864E+04 19784   0.407E+02
DAV:   3    -0.109597120757E+04   -0.48158E+03   -0.47141E+03 21024   0.174E+02
DAV:   4    -0.112443608650E+04   -0.28465E+02   -0.28117E+02 24176   0.465E+01
DAV:   5    -0.112499638192E+04   -0.56030E+00   -0.55386E+00 22128   0.617E+00
DAV:   6    -0.112502596489E+04   -0.29583E-01   -0.29423E-01 23352   0.124E+00    0.207E+02
DAV:   7    -0.951625250831E+03    0.17340E+03   -0.46028E+01 17944   0.170E+01    0.109E+02
DAV:   8    -0.952749969352E+03   -0.11247E+01   -0.34326E+01 21216   0.115E+01    0.636E+01
DAV:   9    -0.954106509409E+03   -0.13565E+01   -0.52922E+00 17464   0.556E+00    0.336E+01
DAV:  10    -0.953767725981E+03    0.33878E+00   -0.17637E+00 19400   0.353E+00    0.167E+01
DAV:  11    -0.953965453962E+03   -0.19773E+00   -0.10440E+00 18648   0.227E+00    0.827E+00
DAV:  12    -0.953978017285E+03   -0.12563E-01   -0.92006E-02 20032   0.944E-01    0.315E+00
DAV:  13    -0.953977114662E+03    0.90262E-03   -0.19754E-02 18072   0.350E-01    0.186E+00
DAV:  14    -0.953976074066E+03    0.10406E-02   -0.39943E-02 17240   0.403E-01    0.133E+00
DAV:  15    -0.953976980889E+03   -0.90682E-03   -0.55258E-03 21544   0.200E-01    0.432E-01
DAV:  16    -0.953976611257E+03    0.36963E-03   -0.85748E-04 18616   0.768E-02    0.358E-01
DAV:  17    -0.953976635034E+03   -0.23776E-04   -0.76733E-04 17816   0.609E-02    0.206E-01
DAV:  18    -0.953976654720E+03   -0.19686E-04   -0.81365E-05 17208   0.225E-02    0.622E-02
DAV:  19    -0.953976659197E+03   -0.44768E-05   -0.30941E-05 12040   0.132E-02
   1 F= -.95397666E+03 E0= -.95394818E+03  d E =-.569514E-01  mag=     0.0129

Cs4SF2, as DFT relaxed it:
I41/amd (origin choice 1); a 10.039, b 10.039, c 9.637, α 90.0, β 90.0, γ 90.0
Cs 16h 0.500 0.319 0.832
S 4a 0.000 0.000 0.000
F 8d 0.000 0.250 0.625
Cs has 5 S/F at 2.90–3.68 Å.

The relaxation of Cs4SF2 on the coarser k-mesh, printed by the script:
step   energy/eV  volume/Å³  force/(eV/Å)  pressure/GPa  cycles
   1  -266.91063    497.947        0.0512        -0.484       9
   2  -266.92907    488.054        0.0459        -0.103      12
   3  -266.93207    485.593        0.0025         0.015      12

VASP's OSZICAR for Cs4SF2, on the final 4×4×3 k-mesh:
       N       E                     dE             d eps       ncg     rms          rms(c)
DAV:   1    -0.266951227097E+03   -0.26695E+03   -0.35989E+00  3032   0.109E+01    0.581E+00
DAV:   2    -0.266938682770E+03    0.12544E-01   -0.21305E-01  3592   0.274E+00    0.307E+00
DAV:   3    -0.266932808638E+03    0.58741E-02   -0.96209E-02  3860   0.147E+00    0.125E+00
DAV:   4    -0.266933164456E+03   -0.35582E-03   -0.37895E-02  3808   0.120E+00    0.736E-01
DAV:   5    -0.266933599222E+03   -0.43477E-03   -0.28221E-03  3536   0.227E-01    0.357E-01
DAV:   6    -0.266932147289E+03    0.14519E-02   -0.39462E-03  3936   0.363E-01    0.849E-02
DAV:   7    -0.266932113471E+03    0.33817E-04   -0.11674E-03  4064   0.157E-01    0.676E-02
DAV:   8    -0.266932112721E+03    0.75043E-06   -0.79195E-05  3472   0.467E-02    0.137E-02
DAV:   9    -0.266932110621E+03    0.20997E-05   -0.84378E-06  2148   0.180E-02
   1 F= -.26693211E+03 E0= -.26693211E+03  d E =-.208744E-15

Cs2Re2S5, as DFT relaxed it:
R-3c; a 13.807, b 13.807, c 28.084, α 90.0, β 90.0, γ 120.0
Cs 36f 0.125 0.641 0.345
Re 36f 0.655 0.436 0.295
S 12c 0.333 0.667 0.271
S 36f 0.121 0.477 0.132
S 36f 0.101 0.685 0.071
S 6a 0.333 0.667 0.917
Cs has 7 S at 3.38–3.76 Å; Re has 5 S at 2.40–2.45 Å; Re–Re contacts of 2.61 Å; S–S contacts of 2.09 Å.

The relaxation of Cs2Re2S5 on the coarser k-mesh, printed by the script:
step    energy/eV  volume/Å³  force/(eV/Å)  pressure/GPa  cycles
   1  -1247.13067    1619.91        0.1771        -1.135       9
   2  -1247.31436   1587.721        0.1819        -0.682      12
   3  -1247.48593   1551.128        0.0491         -0.04      11
   4  -1247.49057    1545.48        0.0054         0.038      11

VASP's OSZICAR for Cs2Re2S5, on the final 2×2×2 k-mesh:
       N       E                     dE             d eps       ncg     rms          rms(c)
DAV:   1    -0.124779139971E+04   -0.12478E+04   -0.16494E+01  2685   0.109E+01    0.588E+01
DAV:   2    -0.124744754637E+04    0.34385E+00   -0.12267E+00  3045   0.319E+00    0.560E+01
DAV:   3    -0.124748653927E+04   -0.38993E-01   -0.59806E-01  2745   0.202E+00    0.270E+01
DAV:   4    -0.124746142357E+04    0.25116E-01   -0.22492E-01  3060   0.147E+00    0.280E+00
DAV:   5    -0.124743125434E+04    0.30169E-01   -0.51878E-02  2730   0.753E-01    0.189E+00
DAV:   6    -0.124743224143E+04   -0.98710E-03   -0.73700E-03  3225   0.159E-01    0.203E+00
DAV:   7    -0.124743244036E+04   -0.19893E-03   -0.33899E-04  3060   0.458E-02    0.109E+00
DAV:   8    -0.124743214533E+04    0.29503E-03   -0.12460E-03  2835   0.741E-02    0.578E-01
DAV:   9    -0.124743207682E+04    0.68510E-04   -0.38534E-04  2955   0.343E-02    0.666E-01
DAV:  10    -0.124743205053E+04    0.26295E-04   -0.25643E-05  1620   0.132E-02    0.659E-01
DAV:  11    -0.124743200571E+04    0.44815E-04   -0.90354E-05  2550   0.182E-02    0.385E-01
DAV:  12    -0.124743199624E+04    0.94709E-05   -0.23702E-05  1470   0.132E-02
   1 F= -.12474320E+04 E0= -.12474320E+04  d E =-.116711E-25
